# Inelastic neutron scattering: RbCu2BO3, polymorph S1

The nominal charges in RbCu2BO3 are Rb +1, Cu +1, B +3 and O -2.

Inelastic neutron scattering of polymorph S1: peaks of a powder's coherent one-phonon spectrum at 20 K, from the learned potential's phonons, averaged over Q from 2 to 10 1/Å
A peak is a bin, 1.29 meV wide, that stands over three combined standard errors above the dip between it and any higher one. The search starts after the first bin that lies wholly above 0.1 THz, and at most the ten highest are listed.
| Energy (meV) | THz | S (fm² per meV and atom) | Standard error of S over ten batches of directions |
| --- | --- | --- | --- |
| 4.5 | 1.10 | 0.4230 | ±0.0094 |
| 13.6 | 3.29 | 0.1453 | ±0.0030 |
| 16.2 | 3.91 | 0.1704 | ±0.0040 |
| 21.4 | 5.16 | 0.1375 | ±0.0048 |
| 26.5 | 6.42 | 0.0613 | ±0.0015 |
| 29.1 | 7.04 | 0.0877 | ±0.0014 |
| 45.9 | 11.11 | 0.0401 | ±0.0014 |
| 51.1 | 12.36 | 0.0365 | ±0.0010 |
| 87.4 | 21.12 | 0.0743 | ±0.0014 |
| 122.3 | 29.57 | 0.0272 | ±0.0006 |

Limits and warnings
The bars cover the sampling alone. Incoherent scattering, absorption, scattering by several phonons and the modes' widths are left out, as is which Q and E an instrument can reach.
In S1 44% of the rms force at 600 K isn't harmonic, so its values at that temperature and above are rough.
No separate long-range electric term is added to the phonons, so the splitting of longitudinal from transverse optical modes is missing at Γ and rough near it.
Neutrons are strongly absorbed by natural B, and that absorption is left out.

Wall time and hardware
The phonons, the pair distributions and the neutron spectra together, in the learned potential, for S1 (28 atoms in the cell): 12 s on one H100 and 20 CPU cores, both shared with up to five other calculations.
